# Excerpts of the magnetic runs: Dy3V3Pb2F32 (part 2 of 4)

These runs are our DFT code's, and start from VASP's structure. Unless another functional is named they are based on r²SCAN, with a Hubbard U where the polymorph has one.

The nominal charges in Dy3V3Pb2F32 are Dy +3, V +5, Pb +4 and F -1.


Our DFT code, HSE06, polymorph S10, the lowest order, run in supercell 100/010/002
Crystal: 80 atoms, lattice volume = 1090.446 Å³
Magnetization: -10.0000 μB (346.0000 up, 356.0000 down)
Absolute magnetization: 30.1244 μB (∫|ρ↑−ρ↓|, with the PAW one-centre terms)
E sigma→0 (E₀):  -180518.941208 eV

Our DFT code, HSE06, polymorph S10, a rival (uudddu in 100/010/002), run in supercell 100/010/002
Crystal: 80 atoms, lattice volume = 1090.446 Å³
Magnetization: 0.0000 μB (351.0000 up, 351.0000 down)
Absolute magnetization: 30.1245 μB (∫|ρ↑−ρ↓|, with the PAW one-centre terms)
E sigma→0 (E₀):  -180518.941206 eV

That rival above the lowest order, polymorph S10. It is the closest among the orders that fit one supercell with the lowest, kept their moments before the hybrid and differ from it in the fitted pairs' alignments. The hybrid's difference is rounded to a hundredth of a meV
functional  meV a primitive cell
r²SCAN+U    0.001
HSE06       0.000
other orders that lie below that rival in r²SCAN+U and weren't run in HSE06: 2, the nearest within 0.006 meV of the lowest

No Monte Carlo for polymorph S10, as the fit doesn't determine the couplings: it misses an order that is left out by over two fifths of the rms energy
range of the orders' energies, a spin, over k_B (K): 0.706

The lowest order after its own relaxation in r²SCAN+U+D4, polymorph S10
state         atoms  volume (Å³ an atom)  space group  E (eV)        gap (eV)  moments (μB)
lowest order  40     13.631               P1           -90393.23621  1.571     Dy +4.92,-4.91,-4.92



Our DFT code, the run with spin–orbit coupling, polymorph S10. Fully relativistic potentials give this energy a zero of its own.
  R²SCAN+U gives a shell that isn't half full too little orbital moment, in an f shell by several times, so its orbital and total
  moments here are unreliable
Magnetization: |M| = 4.9538 μB,  M = (-4.9538, -0.0010, +0.0002) μB
E sigma→0 (E₀):  -90259.005588 eV
--- Hubbard shell moments (per corrected site; Tr N in electrons; μ in μ_B) ---
  shell 0 (Dy): Tr N=9.0037  μ_S=(+4.8763, -0.0004, -0.0004)  μ_L=(+0.8049, -0.0113, -0.0084)  μ=(+5.6811, -0.0117, -0.0088)
  shell 1 (Dy): Tr N=9.0111  μ_S=(-4.8685, -0.0007, +0.0009)  μ_L=(-0.7741, -0.0137, +0.0152)  μ=(-5.6426, -0.0143, +0.0161)
  shell 2 (Dy): Tr N=9.0108  μ_S=(-4.8694, +0.0000, -0.0005)  μ_L=(-0.7930, +0.0035, -0.0074)  μ=(-5.6624, +0.0035, -0.0079)

Our DFT code, high-frequency dielectric tensor by linear response in HSE06, polymorph S10, and the hybrid's share of exact exchange
  2.444    0.010   -0.033
  0.010    2.497   -0.019
 -0.033   -0.019    2.497
3 / trace = 3 / 7.439 = 0.403
Our DFT code warned that the k-mesh looks too coarse for this response.


The lowest order's own cell after that relaxation, and its moments over 0.3 μB, polymorph S10
a =   5.4516   0.0196   0.0072  (Å; length 5.452)
b =   0.9791   6.7802   0.0230  (Å; length 6.851)
c =   0.7536   0.6107  14.4991  (Å; length 14.531)
element  fractional position   moment (μB)
Dy       0.1280 0.2665 0.1849  +4.94
Dy       0.6281 0.4226 0.9772  -4.94
Dy       0.2032 0.5789 0.4253  -4.95

Starting structure, polymorph S11, as r²SCAN+rVV10 relaxed it
atoms  volume (Å³ an atom)
40     13.321

Our DFT code, linear response in r²SCAN+U, polymorph S11, in a first state, with U in = Dy 4.0 eV, cell repeated 2×1×1
Crystal: 80 atoms, lattice volume = 1065.664 Å³
Dy (atom 35 and its equivalents): n₀ = 9.0055, χ₀ = -0.0148 eV⁻¹, χ = -0.0146 eV⁻¹, U = 1.059 eV
Dy (atom 36 and its equivalents): n₀ = 9.0065, χ₀ = -0.0155 eV⁻¹, χ = -0.0152 eV⁻¹, U = 1.003 eV
Dy (atom 37 and its equivalents): n₀ = 9.0047, χ₀ = -0.0146 eV⁻¹, χ = -0.0144 eV⁻¹, U = 1.074 eV

Mean energy of the shell's filled levels (eV), polymorph S11, and the U at which r²SCAN+U meets HSE06: U in + (HSE06 − at U in) / (at U in + 1 − at U in)
element  measured from                      HSE06  at U in  at U in + 1  U (eV)
Dy       the mean of the filled F p levels  0.454  -0.258   -0.801       2.69

Our DFT code, linear response in r²SCAN+U, polymorph S11, in the lowest state of the search below, with U in = Dy 2.69 eV, cell repeated 2×1×1
Crystal: 80 atoms, lattice volume = 1065.664 Å³
Dy (atom 35 and its equivalents): n₀ = 9.0100, χ₀ = -0.0199 eV⁻¹, χ = -0.0194 eV⁻¹, U = 1.389 eV
Dy (atom 36 and its equivalents): n₀ = 9.0118, χ₀ = -0.0206 eV⁻¹, χ = -0.0200 eV⁻¹, U = 1.355 eV
Dy (atom 37 and its equivalents): n₀ = 9.0098, χ₀ = -0.0186 eV⁻¹, χ = -0.0182 eV⁻¹, U = 1.168 eV

Mean energy of the shell's filled levels (eV), polymorph S11, and the U at which r²SCAN+U meets HSE06: U in + (HSE06 − at U in) / (at U in + 1 − at U in)
element  measured from                      HSE06  at U in  at U in + 1  U (eV)
Dy       the mean of the filled F p levels  0.454  0.449    -0.091       2.68

U by element, polymorph S11. The U used comes from the state before the last search, as the mean over that element's sites, and the last column is how far it moves when recalculated in that search's lowest state
element  U used (eV)  from              change (eV)
Dy       2.69         matched to HSE06  -0.01

Occupation-matrix control in r²SCAN+U, polymorph S11, Dy with 9 electrons: 37 of 37 starts converged (its two orbital bases give 37 distinct high-spin fillings), and the lowest 10 are listed.
  
start                                                                above lowest (eV an ion)  gap (eV)  moments (μB)
↑ x3 y3 z3 x(y2-z2) y(z2-x2) z(x2-y2) xyz, ↓ x(y2-z2) y(z2-x2)       0.0000                    1.14      Dy |m| 4.91 to 4.91
↑ z3 xz2 yz2 z(x2-y2) xyz x(x2-3y2) y(3x2-y2), ↓ xz2 yz2             0.0000                    1.14      Dy |m| 4.91 to 4.91
↑ z3 xz2 yz2 z(x2-y2) xyz x(x2-3y2) y(3x2-y2), ↓ xz2 z(x2-y2)        0.0003                    1.15      Dy |m| 4.91 to 4.91
↑ x3 y3 z3 x(y2-z2) y(z2-x2) z(x2-y2) xyz, ↓ x3 y(z2-x2)             0.0003                    1.15      Dy |m| 4.91 to 4.91
↑ x3 y3 z3 x(y2-z2) y(z2-x2) z(x2-y2) xyz, ↓ x3 z(x2-y2)             0.0003                    1.15      Dy |m| 4.91 to 4.91
↑ x3 y3 z3 x(y2-z2) y(z2-x2) z(x2-y2) xyz, ↓ x(y2-z2) z(x2-y2)       0.0040                    1.17      Dy |m| 4.91 to 4.91
↑ z3 xz2 yz2 z(x2-y2) xyz x(x2-3y2) y(3x2-y2), ↓ z(x2-y2) x(x2-3y2)  0.0040                    1.17      Dy |m| 4.91 to 4.91
↑ z3 xz2 yz2 z(x2-y2) xyz x(x2-3y2) y(3x2-y2), ↓ yz2 xyz             0.0040                    1.17      Dy |m| 4.91 to 4.91
↑ x3 y3 z3 x(y2-z2) y(z2-x2) z(x2-y2) xyz, ↓ z(x2-y2) xyz            0.0049                    1.17      Dy |m| 4.91 to 4.91
↑ z3 xz2 yz2 z(x2-y2) xyz x(x2-3y2) y(3x2-y2), ↓ xz2 xyz             0.0064                    1.16      Dy |m| 4.91 to 4.91

The routes to the ground state at that U, polymorph S11. Each is named for its start, which the run is free to leave. The fillings tried have the nominal charge's count of electrons, or one within an electron of it. Where none of them beat the state that the search began with, an element's lowest filling is that state's
route                          E (eV)         gap (eV)  moments (μB)
lowest of all                  -90391.10177   1.14      Dy +4.91,+4.91,+4.91
each element's lowest filling  -90391.10176   1.141     Dy +4.91,+4.91,+4.91
Our code's search              -90391.1012    1.169     Dy +4.91,-4.91,+4.91
U-ramping                      not converged            none

Unlike fillings after relaxation of the cell and atoms in r²SCAN+U+D4, polymorph S11. The spin orders are calculated on filling 1
state      atoms  volume (Å³ an atom)  space group  E (eV)        gap (eV)  moments (μB)
filling 1  40     13.914               P1           -90393.04889  1.331     Dy +4.92,+4.91,+4.92
filling 2  40     13.911               P1           -90393.04096  1.387     Dy +4.92,+4.91,+4.92

The primitive cell to which the supercells and wavevectors below refer, and its spins, polymorph S11
a =   5.2924   0.0028   0.0028  (Å; length 5.292)
b =  -2.5647   9.1767  -0.1848  (Å; length 9.530)
c =  -1.2796  -1.7016  11.4915  (Å; length 11.687)
element  fractional position   moment (μB)
Dy       0.4023 0.9105 0.7920  +4.92
Dy       0.0519 0.2455 0.7261  +4.91
Dy       0.6651 0.3751 0.9892  +4.92

Collinear spin orders in r²SCAN+U, polymorph S11, with the occupation matrices held (which in tests changed such energies by up to about a third): the lowest 14 of 32, each against parallel spins in its own supercell (rows of the matrix on the primitive cell)
supercell    spins   above parallel (meV a primitive cell)  gap (eV)
100/010/002  ududud  -0.275                                 1.35
100/010/001  udu     -0.275                                 1.35
100/020/001  uudddu  -0.273                                 1.35
100/011/002  uudddu  -0.272                                 1.35
100/010/002  uduudd  -0.248                                 1.33
100/020/001  uuuddd  -0.224                                 1.33
100/011/002  uuuddd  -0.222                                 1.33
100/010/002  uddduu  -0.221                                 1.33
100/010/001  udd     -0.220                                 1.33
110/020/001  uddduu  -0.208                                 1.35
101/011/002  uddduu  -0.208                                 1.35
101/010/002  uuuddd  -0.207                                 1.35
200/010/001  uuuddd  -0.206                                 1.36
200/010/001  uudddu  -0.160                                 1.35

The order that is called the lowest from here on, polymorph S11
udu in 100/010/001
It lies 0.000 meV a primitive cell above ududud in 100/010/002, and is taken because a near-tie goes to the earlier supercell in a fixed list, and to parallel spins.







The lowest order after its own relaxation in r²SCAN+U+D4, polymorph S11
state         atoms  volume (Å³ an atom)  space group  E (eV)        gap (eV)  moments (μB)
lowest order  40     13.914               P1           -90393.04919  1.355     Dy +4.92,-4.91,+4.92



Our DFT code, the run with spin–orbit coupling, polymorph S11. Fully relativistic potentials give this energy a zero of its own.
  R²SCAN+U gives a shell that isn't half full too little orbital moment, in an f shell by several times, so its orbital and total
  moments here are unreliable
Magnetization: |M| = 4.9557 μB,  M = (+4.9557, +0.0013, -0.0005) μB
E sigma→0 (E₀):  -90258.893876 eV
--- Hubbard shell moments (per corrected site; Tr N in electrons; μ in μ_B) ---
  shell 0 (Dy): Tr N=9.0091  μ_S=(+4.8717, -0.0014, -0.0002)  μ_L=(+0.7937, -0.0261, -0.0059)  μ=(+5.6654, -0.0275, -0.0061)
  shell 1 (Dy): Tr N=9.0119  μ_S=(-4.8671, +0.0020, +0.0005)  μ_L=(-0.6767, +0.0324, +0.0078)  μ=(-5.5438, +0.0344, +0.0082)
  shell 2 (Dy): Tr N=9.0084  μ_S=(+4.8718, +0.0007, -0.0006)  μ_L=(+0.7975, +0.0151, -0.0089)  μ=(+5.6693, +0.0158, -0.0095)

Our DFT code, high-frequency dielectric tensor by linear response in HSE06, polymorph S11, and the hybrid's share of exact exchange
  2.452    0.005   -0.009
  0.005    2.445    0.005
 -0.009    0.005    2.437
3 / trace = 3 / 7.334 = 0.409
Our DFT code warned that the k-mesh looks too coarse for this response.

On the structure relaxed in r2SCAN+EpsX+D4, polymorph S11 (40 atoms, P1, 13.685 Å³ an atom). The gaps are between the points of a coarse k-mesh, and so are upper limits
method and order                E (eV)        gap (eV)  net moment (μB)  moments (μB)
r2SCAN+EpsX+D4, lowest order    -90336.59407  5.911     5.0              Dy +4.95,-4.94,+4.94
r2SCAN+EpsX+D4, parallel spins  -90336.59391  5.891     15.0             Dy +4.95,+4.94,+4.94
HSE06+D4, lowest order          -90263.19438  2.779     5.0              Dy +4.92,-4.91,+4.91

The lowest order's own cell after that relaxation, and its moments over 0.3 μB, polymorph S11
a =   5.2547  -0.0005   0.0101  (Å; length 5.255)
b =  -2.5524   9.1340  -0.1916  (Å; length 9.486)
c =  -1.2536  -1.6977  11.4372  (Å; length 11.630)
element  fractional position   moment (μB)
Dy       0.4019 0.9117 0.7913  +4.95
Dy       0.0549 0.2478 0.7265  -4.94
Dy       0.6622 0.3705 0.9912  +4.94

Starting structure, polymorph S12, as r²SCAN+rVV10 relaxed it
atoms  volume (Å³ an atom)
40     12.888

Our DFT code, linear response in r²SCAN+U, polymorph S12, in a first state, with U in = Dy 4.0 eV, cell repeated 2×1×1
Crystal: 80 atoms, lattice volume = 1031.044 Å³
Dy (atom 35 and its equivalents): n₀ = 9.0064, χ₀ = -0.0149 eV⁻¹, χ = -0.0146 eV⁻¹, U = 1.058 eV
Dy (atom 36 and its equivalents): n₀ = 9.0061, χ₀ = -0.0150 eV⁻¹, χ = -0.0147 eV⁻¹, U = 1.052 eV
Dy (atom 37 and its equivalents): n₀ = 9.0077, χ₀ = -0.0154 eV⁻¹, χ = -0.0152 eV⁻¹, U = 1.012 eV

Mean energy of the shell's filled levels (eV), polymorph S12, and the U at which r²SCAN+U meets HSE06: U in + (HSE06 − at U in) / (at U in + 1 − at U in)
element  measured from                      HSE06  at U in  at U in + 1  U (eV)
Dy       the mean of the filled F p levels  0.401  -0.305   -0.85        2.71

Our DFT code, linear response in r²SCAN+U, polymorph S12, in the lowest state of the search below, with U in = Dy 2.71 eV, cell repeated 2×1×1
Crystal: 80 atoms, lattice volume = 1031.044 Å³
Dy (atom 35 and its equivalents): n₀ = 9.0110, χ₀ = -0.0198 eV⁻¹, χ = -0.0193 eV⁻¹, U = 1.344 eV
Dy (atom 36 and its equivalents): n₀ = 9.0110, χ₀ = -0.0192 eV⁻¹, χ = -0.0188 eV⁻¹, U = 1.222 eV
Dy (atom 37 and its equivalents): n₀ = 9.0128, χ₀ = -0.0200 eV⁻¹, χ = -0.0195 eV⁻¹, U = 1.294 eV

Mean energy of the shell's filled levels (eV), polymorph S12, and the U at which r²SCAN+U meets HSE06: U in + (HSE06 − at U in) / (at U in + 1 − at U in)
element  measured from                      HSE06  at U in  at U in + 1  U (eV)
Dy       the mean of the filled F p levels  0.401  0.402    -0.145       2.71

U by element, polymorph S12. The U used comes from the state before the last search, as the mean over that element's sites, and the last column is how far it moves when recalculated in that search's lowest state
element  U used (eV)  from              change (eV)
Dy       2.71         matched to HSE06  0.0

Occupation-matrix control in r²SCAN+U, polymorph S12, Dy with 9 electrons: 37 of 37 starts converged, and the lowest 10 end within 1 meV an ion of each other.
  
above lowest (eV an ion)  gap (eV)  moments (μB)
0.0000                    1.11      Dy |m| 4.91 to 4.92

The routes to the ground state at that U, polymorph S12. Each is named for its start, which the run is free to leave. The fillings tried have the nominal charge's count of electrons, or one within an electron of it. Where none of them beat the state that the search began with, an element's lowest filling is that state's
route                          E (eV)         gap (eV)  moments (μB)
lowest of all                  -90391.26369   1.112     Dy +4.92,+4.91,+4.92
each element's lowest filling  -90391.26346   1.112     Dy +4.92,+4.91,+4.92
Our code's search              -90391.26369   1.112     Dy +4.92,+4.91,+4.92
U-ramping                      not converged            none

Unlike fillings after relaxation of the cell and atoms in r²SCAN+U+D4, polymorph S12. The spin orders are calculated on filling 1
state      atoms  volume (Å³ an atom)  space group  E (eV)        gap (eV)  moments (μB)
filling 1  40     13.437               P1           -90393.25649  1.265     Dy +4.92,+4.92,+4.92
filling 2  40     13.432               P1           -90393.24248  1.255     Dy +4.93,+4.91,+4.92
filling 3  40     13.431               P1           -90390.90495  1.264     Dy +4.93,+4.91,+0.99

The same in HSE06+D4, polymorph S12
state      E (eV)        gap (eV)  moments (μB)
filling 1  -90263.27784  2.449     Dy +4.92,+4.92,+4.92
filling 3  -90259.96186  2.423     Dy +4.92,+4.91,+0.98

The primitive cell to which the supercells and wavevectors below refer, and its spins, polymorph S12
a =   5.3554   0.0034   0.0027  (Å; length 5.355)
b =  -1.0783   6.8802  -0.0124  (Å; length 6.964)
c =  -0.1993  -0.3798  14.5862  (Å; length 14.593)
element  fractional position   moment (μB)
Dy       0.7983 0.2559 0.8274  +4.92
Dy       0.3361 0.4536 0.0273  +4.92
Dy       0.8588 0.5954 0.5790  +4.92

Collinear spin orders in r²SCAN+U, polymorph S12, with the occupation matrices held (which in tests changed such energies by up to about a third): the lowest 14 of 32, each against parallel spins in its own supercell (rows of the matrix on the primitive cell)
supercell    spins   above parallel (meV a primitive cell)  gap (eV)
100/020/001  uddduu  -0.119                                 1.28
100/011/002  uudddu  -0.117                                 1.29
100/010/001  udd     -0.111                                 1.29
100/010/002  uuuddu  -0.111                                 1.28
100/010/002  uudddu  -0.110                                 1.28
100/010/001  udu     -0.110                                 1.28
100/010/002  uuuddd  -0.109                                 1.28
100/011/002  uuuddd  -0.108                                 1.29
100/020/001  ududud  -0.107                                 1.29
110/020/001  uddduu  -0.088                                 1.29
101/011/002  uudddu  -0.088                                 1.29
200/010/001  ududud  -0.083                                 1.29
101/010/002  uuuddd  -0.083                                 1.29
110/020/001  ududud  -0.081                                 1.29

The order that is called the lowest from here on, polymorph S12
udd in 100/010/001
It lies 0.007 meV a primitive cell above uddduu in 100/020/001, and is taken because a near-tie goes to the earlier supercell in a fixed list, and to parallel spins.

Heisenberg fit, E = −Σ J s·s′ over pairs of unit spins within 9.0 Å, polymorph S12: 32 orders, rms energy 0.074 meV, rms miss of an order that is left out 0.001 meV
pair   distance (Å)  pairs a cell  J (meV)         error (meV)
Dy–Dy  4.13–4.13     1             -0.013          0.000
Dy–Dy  4.19–4.19     1             -0.042          0.000
Dy–Dy  4.37–4.37     1             -0.002          0.000
Dy–Dy  5.36–5.36     3             0.000           0.000
Dy–Dy  5.84–5.84     1             0.002           0.000
Dy–Dy  6.53–6.53     1             0.000           0.000
Dy–Dy  6.90–6.92     2             -0.000          0.000
Dy–Dy  6.96–6.96     3             -0.000          0.000
Dy–Dy  7.14–7.18     3             -0.000          0.000
Dy–Dy  7.32–7.32     1             0.000           0.000
Dy–Dy  8.10–8.10     3             0.000           0.000
Dy–Dy  8.47–8.47     1             -0.000          0.000
Dy–Dy  8.56–8.60     2             0.000           0.000
Dy–Dy  8.62–8.62     1             -0.000          0.000
Dy–Dy  8.69–8.69     1             not determined
Dy–Dy  8.80–8.83     2             -0.000          0.000

Our DFT code, HSE06, polymorph S12, the lowest order, run in supercell 100/010/001
Crystal: 40 atoms, lattice volume = 537.481 Å³
Magnetization: -5.0000 μB (173.0000 up, 178.0000 down)
Absolute magnetization: 15.0634 μB (∫|ρ↑−ρ↓|, with the PAW one-centre terms)
E sigma→0 (E₀):  -90259.307095 eV

Our DFT code, HSE06, polymorph S12, a rival (udu in 100/010/001), run in supercell 100/010/001
Crystal: 40 atoms, lattice volume = 537.481 Å³
Magnetization: 5.0000 μB (178.0000 up, 173.0000 down)
Absolute magnetization: 15.0637 μB (∫|ρ↑−ρ↓|, with the PAW one-centre terms)
E sigma→0 (E₀):  -90259.307095 eV

That rival above the lowest order, polymorph S12. It is the closest among the orders that fit one supercell with the lowest, kept their moments before the hybrid and differ from it in the fitted pairs' alignments. The hybrid's difference is rounded to a hundredth of a meV
functional  meV a primitive cell
r²SCAN+U    0.002
HSE06       -0.000
other orders that lie below that rival in r²SCAN+U and weren't run in HSE06: 4, the nearest within 0.001 meV of the lowest

No Monte Carlo for polymorph S12, as the fit doesn't determine the couplings: the orders' rms energy is under a tenth of a meV
range of the orders' energies, a spin, over k_B (K): 0.47

The lowest order after its own relaxation in r²SCAN+U+D4, polymorph S12
state         atoms  volume (Å³ an atom)  space group  E (eV)        gap (eV)  moments (μB)
lowest order  40     13.437               P1           -90393.25659  1.289     Dy +4.92,-4.92,-4.92



Our DFT code, the run with spin–orbit coupling, polymorph S12. Fully relativistic potentials give this energy a zero of its own.
  R²SCAN+U gives a shell that isn't half full too little orbital moment, in an f shell by several times, so its orbital and total
  moments here are unreliable
Magnetization: |M| = 4.9529 μB,  M = (+4.9529, +0.0007, -0.0012) μB
E sigma→0 (E₀):  -90259.016166 eV
--- Hubbard shell moments (per corrected site; Tr N in electrons; μ in μ_B) ---
  shell 0 (Dy): Tr N=9.0104  μ_S=(+4.8695, -0.0007, -0.0027)  μ_L=(+0.6653, -0.0106, -0.0483)  μ=(+5.5349, -0.0113, -0.0510)
  shell 1 (Dy): Tr N=9.0091  μ_S=(-4.8707, +0.0010, +0.0007)  μ_L=(-0.7822, +0.0196, +0.0129)  μ=(-5.6529, +0.0206, +0.0136)
  shell 2 (Dy): Tr N=9.0119  μ_S=(+4.8692, +0.0002, +0.0008)  μ_L=(+0.7875, +0.0051, +0.0122)  μ=(+5.6567, +0.0053, +0.0130)

Our DFT code, high-frequency dielectric tensor by linear response in HSE06, polymorph S12, and the hybrid's share of exact exchange
  2.517   -0.004   -0.010
 -0.004    2.531    0.005
 -0.010    0.005    2.507
3 / trace = 3 / 7.555 = 0.397
Our DFT code warned that the k-mesh looks too coarse for this response.


The lowest order's own cell after that relaxation, and its moments over 0.3 μB, polymorph S12
a =   5.2984  -0.0056   0.0037  (Å; length 5.298)
b =  -1.0783   6.8277  -0.0221  (Å; length 6.912)
c =  -0.1936  -0.3967  14.5636  (Å; length 14.570)
element  fractional position   moment (μB)
Dy       0.7983 0.2550 0.8271  +4.95
Dy       0.3381 0.4522 0.0277  -4.94
Dy       0.8584 0.5961 0.5800  -4.95

Starting structure, polymorph S13, as r²SCAN+rVV10 relaxed it
atoms  volume (Å³ an atom)
40     13.549

Our DFT code, linear response in r²SCAN+U, polymorph S13, in a first state, with U in = Dy 4.0 eV, cell repeated 2×1×1
Crystal: 80 atoms, lattice volume = 1083.941 Å³
The response gave no U.

Mean energy of the shell's filled levels (eV), polymorph S13, and the U at which r²SCAN+U meets HSE06: U in + (HSE06 − at U in) / (at U in + 1 − at U in)
element  measured from                      HSE06  at U in  at U in + 1  U (eV)
Dy       the mean of the filled F p levels  0.302  -0.41    -0.953       2.69

Our DFT code, linear response in r²SCAN+U, polymorph S13, in the lowest state of the search below, with U in = Dy 2.69 eV, cell repeated 2×1×1
Crystal: 80 atoms, lattice volume = 1083.941 Å³
Dy (atom 35 and its equivalents): n₀ = 9.0105, χ₀ = -0.0174 eV⁻¹, χ = -0.0171 eV⁻¹, U = 1.031 eV
Dy (atom 36 and its equivalents): n₀ = 9.0101, χ₀ = -0.0194 eV⁻¹, χ = -0.0189 eV⁻¹, U = 1.170 eV
Dy (atom 37 and its equivalents): n₀ = 9.0079, χ₀ = -0.0185 eV⁻¹, χ = -0.0181 eV⁻¹, U = 1.185 eV

Mean energy of the shell's filled levels (eV), polymorph S13, and the U at which r²SCAN+U meets HSE06: U in + (HSE06 − at U in) / (at U in + 1 − at U in)
element  measured from                      HSE06  at U in  at U in + 1  U (eV)
Dy       the mean of the filled F p levels  0.305  0.306    -0.232       2.69

U by element, polymorph S13. The U used comes from the state before the last search, as the mean over that element's sites, and the last column is how far it moves when recalculated in that search's lowest state
element  U used (eV)  from              change (eV)
Dy       2.69         matched to HSE06  0.0

Occupation-matrix control in r²SCAN+U, polymorph S13, Dy with 9 electrons: 37 of 37 starts converged (its two orbital bases give 37 distinct high-spin fillings), and the lowest 10 are listed.
  
start                                                                 above lowest (eV an ion)  gap (eV)  moments (μB)
↑ x3 y3 z3 x(y2-z2) y(z2-x2) z(x2-y2) xyz, ↓ z3 z(x2-y2)              0.0000                    1.63      Dy |m| 4.91 to 4.92
↑ x3 y3 z3 x(y2-z2) y(z2-x2) z(x2-y2) xyz, ↓ y(z2-x2) z(x2-y2)        0.0005                    1.65      Dy |m| 4.91 to 4.92
↑ x3 y3 z3 x(y2-z2) y(z2-x2) z(x2-y2) xyz, ↓ y3 y(z2-x2)              0.0005                    1.65      Dy |m| 4.91 to 4.92
↑ z3 xz2 yz2 z(x2-y2) xyz x(x2-3y2) y(3x2-y2), ↓ xyz y(3x2-y2)        0.0005                    1.65      Dy |m| 4.91 to 4.92
↑ x3 y3 z3 x(y2-z2) y(z2-x2) z(x2-y2) xyz, ↓ y(z2-x2) xyz             0.0005                    1.65      Dy |m| 4.91 to 4.92
↑ z3 xz2 yz2 z(x2-y2) xyz x(x2-3y2) y(3x2-y2), ↓ x(x2-3y2) y(3x2-y2)  0.0033                    1.61      Dy |m| 4.91 to 4.92
↑ z3 xz2 yz2 z(x2-y2) xyz x(x2-3y2) y(3x2-y2), ↓ xyz x(x2-3y2)        0.0038                    1.63      Dy |m| 4.91 to 4.92
↑ z3 xz2 yz2 z(x2-y2) xyz x(x2-3y2) y(3x2-y2), ↓ xz2 xyz              0.0039                    1.64      Dy |m| 4.91 to 4.92
↑ z3 xz2 yz2 z(x2-y2) xyz x(x2-3y2) y(3x2-y2), ↓ z(x2-y2) y(3x2-y2)   0.0040                    1.63      Dy |m| 4.91 to 4.92
↑ x3 y3 z3 x(y2-z2) y(z2-x2) z(x2-y2) xyz, ↓ x(y2-z2) y(z2-x2)        0.0040                    1.63      Dy |m| 4.91 to 4.92

The routes to the ground state at that U, polymorph S13. Each is named for its start, which the run is free to leave. The fillings tried have the nominal charge's count of electrons, or one within an electron of it. Where none of them beat the state that the search began with, an element's lowest filling is that state's
route                          E (eV)         gap (eV)  moments (μB)
lowest of all                  -90391.18836   1.633     Dy +4.91,+4.91,+4.92
each element's lowest filling  -90391.16671   1.649     Dy +4.91,+4.91,+4.92
Our code's search              -90391.17492   1.646     Dy +4.92,-4.91,+4.92
U-ramping                      not converged            none

Unlike fillings after relaxation of the cell and atoms in r²SCAN+U+D4, polymorph S13. The spin orders are calculated on filling 1
state      atoms  volume (Å³ an atom)  space group  E (eV)        gap (eV)  moments (μB)
filling 1  40     13.943               P1           -90393.09017  1.815     Dy +4.92,+4.92,+4.93
filling 2  40     13.952               P1           -90393.08307  1.815     Dy +4.92,+4.91,+4.93
filling 3  40     13.95                P1           -90390.74534  1.842     Dy +4.92,+4.91,+0.99

The same in HSE06+D4, polymorph S13
state      E (eV)        gap (eV)  moments (μB)
filling 1  -90263.53646  3.031     Dy +4.92,+4.92,+4.93
filling 3  -90260.24563  3.045     Dy +4.92,+4.91,+0.99

The primitive cell to which the supercells and wavevectors below refer, and its spins, polymorph S13
a =   5.5467   0.0078   0.0078  (Å; length 5.547)
b =  -2.7201   7.3825   0.0348  (Å; length 7.868)
c =  -0.9075  -0.4466  13.6092  (Å; length 13.647)
element  fractional position   moment (μB)
Dy       0.2528 0.7777 0.8371  +4.92
Dy       0.6698 0.5325 0.0348  +4.92
Dy       0.2552 0.4896 0.5684  +4.93

Collinear spin orders in r²SCAN+U, polymorph S13, with the occupation matrices held (which in tests changed such energies by up to about a third): the lowest 14 of 32, each against parallel spins in its own supercell (rows of the matrix on the primitive cell)
supercell    spins   above parallel (meV a primitive cell)  gap (eV)
100/011/002  uudddu  -0.194                                 1.84
100/020/001  uddduu  -0.193                                 1.85
100/010/001  udd     -0.193                                 1.85
100/010/002  uudddu  -0.191                                 1.85
100/011/002  uuuddd  -0.185                                 1.84
100/020/001  ududud  -0.185                                 1.84
100/010/001  udu     -0.183                                 1.85
100/010/002  uuuddd  -0.182                                 1.84
101/011/002  uudddu  -0.152                                 1.85
110/020/001  uddduu  -0.152                                 1.85
200/010/001  uddduu  -0.150                                 1.84
101/010/002  uudddu  -0.149                                 1.84
200/010/001  ududud  -0.146                                 1.84
101/010/002  uuuddd  -0.145                                 1.84

The order that is called the lowest from here on, polymorph S13
udd in 100/010/001
It lies 0.001 meV a primitive cell above uudddu in 100/011/002, and is taken because a near-tie goes to the earlier supercell in a fixed list, and to parallel spins.


Our DFT code, HSE06, polymorph S13, the lowest order, run in supercell 100/010/001
Crystal: 40 atoms, lattice volume = 557.716 Å³
Magnetization: -5.0000 μB (173.0000 up, 178.0000 down)
Absolute magnetization: 15.0625 μB (∫|ρ↑−ρ↓|, with the PAW one-centre terms)
E sigma→0 (E₀):  -90259.717341 eV

Our DFT code, HSE06, polymorph S13, a rival (udu in 100/010/001), run in supercell 100/010/001
Crystal: 40 atoms, lattice volume = 557.716 Å³
Magnetization: 5.0000 μB (178.0000 up, 173.0000 down)
Absolute magnetization: 15.0623 μB (∫|ρ↑−ρ↓|, with the PAW one-centre terms)
E sigma→0 (E₀):  -90259.717359 eV

That rival above the lowest order, polymorph S13. It is the closest among the orders that fit one supercell with the lowest, kept their moments before the hybrid and differ from it in the fitted pairs' alignments. The hybrid's difference is rounded to a hundredth of a meV
functional  meV a primitive cell
r²SCAN+U    0.009
HSE06       -0.020
other orders that lie below that rival in r²SCAN+U and weren't run in HSE06: 5, the nearest within 0.001 meV of the lowest

No Monte Carlo for polymorph S13, as the fit doesn't determine the couplings: it misses an order that is left out by over two fifths of the rms energy
range of the orders' energies, a spin, over k_B (K): 0.755

The lowest order after its own relaxation in r²SCAN+U+D4, polymorph S13
state         atoms  volume (Å³ an atom)  space group  E (eV)        gap (eV)  moments (μB)
lowest order  40     13.943               P1           -90393.09033  1.849     Dy +4.92,-4.92,-4.93



Our DFT code, the run with spin–orbit coupling, polymorph S13. Fully relativistic potentials give this energy a zero of its own.
  R²SCAN+U gives a shell that isn't half full too little orbital moment, in an f shell by several times, so its orbital and total
  moments here are unreliable
Magnetization: |M| = 2.9988 μB,  M = (+2.9988, -0.0013, -0.0026) μB
E sigma→0 (E₀):  -90254.355049 eV
--- Hubbard shell moments (per corrected site; Tr N in electrons; μ in μ_B) ---
  shell 0 (Dy): Tr N=9.0068  μ_S=(+4.8736, -0.0002, -0.0005)  μ_L=(+0.8116, -0.0025, -0.0074)  μ=(+5.6851, -0.0027, -0.0079)
  shell 1 (Dy): Tr N=9.0226  μ_S=(-0.9735, -0.0018, +0.0001)  μ_L=(+0.0370, -0.0066, +0.0625)  μ=(-0.9365, -0.0084, +0.0626)
  shell 2 (Dy): Tr N=9.0213  μ_S=(-0.9752, +0.0009, -0.0018)  μ_L=(+0.0130, -0.0084, -0.0332)  μ=(-0.9622, -0.0075, -0.0350)

Our DFT code, high-frequency dielectric tensor by linear response in HSE06, polymorph S13, and the hybrid's share of exact exchange
  2.416    0.008    0.012
  0.008    2.445    0.007
  0.011    0.007    2.423
3 / trace = 3 / 7.284 = 0.412

On the structure relaxed in r2SCAN+EpsX+D4, polymorph S13 (40 atoms, P1, 13.675 Å³ an atom). The gaps are between the points of a coarse k-mesh, and so are upper limits
method and order                E (eV)        gap (eV)  net moment (μB)  moments (μB)
r2SCAN+EpsX+D4, lowest order    -90336.37738  6.499     -5.0             Dy +4.95,-4.94,-4.95
r2SCAN+EpsX+D4, parallel spins  -90336.37726  6.475     15.0             Dy +4.95,+4.94,+4.95
HSE06+D4, lowest order          -90263.39259  3.282     -5.0             Dy +4.92,-4.91,-4.92

The lowest order's own cell after that relaxation, and its moments over 0.3 μB, polymorph S13
a =   5.5288   0.0068   0.0075  (Å; length 5.529)
b =  -2.7126   7.3481   0.0303  (Å; length 7.833)
c =  -0.9051  -0.4521  13.4546  (Å; length 13.493)
element  fractional position   moment (μB)
Dy       0.2528 0.7792 0.8372  +4.95
Dy       0.6674 0.5302 0.0352  -4.94
Dy       0.2544 0.4904 0.5679  -4.95

Starting structure, polymorph S23, as r²SCAN+rVV10 relaxed it
atoms  volume (Å³ an atom)
40     13.937

Our DFT code, linear response in r²SCAN+U, polymorph S23, in a first state, with U in = Dy 4.0 eV, cell repeated 2×1×1
Crystal: 80 atoms, lattice volume = 1114.950 Å³
Dy (atom 35 and its equivalents): n₀ = 9.0086, χ₀ = -0.0155 eV⁻¹, χ = -0.0153 eV⁻¹, U = 0.980 eV
Dy (atom 36 and its equivalents): n₀ = 9.0074, χ₀ = -0.0152 eV⁻¹, χ = -0.0149 eV⁻¹, U = 1.010 eV
Dy (atom 37 and its equivalents): n₀ = 9.0044, χ₀ = -0.0145 eV⁻¹, χ = -0.0143 eV⁻¹, U = 1.022 eV

Mean energy of the shell's filled levels (eV), polymorph S23, and the U at which r²SCAN+U meets HSE06: U in + (HSE06 − at U in) / (at U in + 1 − at U in)
element  measured from                      HSE06  at U in  at U in + 1  U (eV)
Dy       the mean of the filled F p levels  0.445  -0.264   -0.809       2.7

Our DFT code, linear response in r²SCAN+U, polymorph S23, in the lowest state of the search below, with U in = Dy 2.7 eV, cell repeated 2×1×1
Crystal: 80 atoms, lattice volume = 1114.950 Å³
Dy (atom 35 and its equivalents): n₀ = 9.0140, χ₀ = -0.0198 eV⁻¹, χ = -0.0194 eV⁻¹, U = 1.202 eV
Dy (atom 36 and its equivalents): n₀ = 9.0128, χ₀ = -0.0195 eV⁻¹, χ = -0.0191 eV⁻¹, U = 1.196 eV
Dy (atom 37 and its equivalents): n₀ = 9.0094, χ₀ = -0.0186 eV⁻¹, χ = -0.0182 eV⁻¹, U = 1.136 eV

Mean energy of the shell's filled levels (eV), polymorph S23, and the U at which r²SCAN+U meets HSE06: U in + (HSE06 − at U in) / (at U in + 1 − at U in)
element  measured from                      HSE06  at U in  at U in + 1  U (eV)
Dy       the mean of the filled F p levels  0.444  0.444    -0.098       2.7

U by element, polymorph S23. The U used comes from the state before the last search, as the mean over that element's sites, and the last column is how far it moves when recalculated in that search's lowest state
element  U used (eV)  from              change (eV)
Dy       2.7          matched to HSE06  0.0

Occupation-matrix control in r²SCAN+U, polymorph S23, Dy with 9 electrons: 37 of 37 starts converged (its two orbital bases give 37 distinct high-spin fillings), and the lowest 10 are listed.
  
start                                                                 above lowest (eV an ion)  gap (eV)  moments (μB)
↑ x3 y3 z3 x(y2-z2) y(z2-x2) z(x2-y2) xyz, ↓ y3 y(z2-x2)              0.0000                    1.57      Dy |m| 4.91 to 4.92
↑ x3 y3 z3 x(y2-z2) y(z2-x2) z(x2-y2) xyz, ↓ x3 x(y2-z2)              0.0000                    1.57      Dy |m| 4.91 to 4.92
↑ x3 y3 z3 x(y2-z2) y(z2-x2) z(x2-y2) xyz, ↓ z3 xyz                   0.0000                    1.57      Dy |m| 4.91 to 4.92
↑ z3 xz2 yz2 z(x2-y2) xyz x(x2-3y2) y(3x2-y2), ↓ xyz x(x2-3y2)        0.0000                    1.57      Dy |m| 4.91 to 4.92
↑ z3 xz2 yz2 z(x2-y2) xyz x(x2-3y2) y(3x2-y2), ↓ xz2 xyz              0.0000                    1.57      Dy |m| 4.91 to 4.92
↑ x3 y3 z3 x(y2-z2) y(z2-x2) z(x2-y2) xyz, ↓ y(z2-x2) xyz             0.0000                    1.57      Dy |m| 4.91 to 4.92
↑ z3 xz2 yz2 z(x2-y2) xyz x(x2-3y2) y(3x2-y2), ↓ yz2 z(x2-y2)         0.0032                    1.53      Dy |m| 4.91 to 4.92
↑ x3 y3 z3 x(y2-z2) y(z2-x2) z(x2-y2) xyz, ↓ x(y2-z2) xyz             0.0044                    1.53      Dy |m| 4.91 to 4.92
↑ x3 y3 z3 x(y2-z2) y(z2-x2) z(x2-y2) xyz, ↓ y(z2-x2) z(x2-y2)        0.0057                    1.56      Dy |m| 4.91 to 4.92
↑ z3 xz2 yz2 z(x2-y2) xyz x(x2-3y2) y(3x2-y2), ↓ x(x2-3y2) y(3x2-y2)  0.0062                    1.52      Dy |m| 4.91 to 4.92
